# The filling of voids for S1: MnSnN6O18

Its self-consistent runs, the preliminary ones and those for corrections included. Energies and band edges depend on the cutoff and k-points, and different programs and functionals share no zero
| Program | Functional | Cutoff (eV) | Cell | Å³/atom | k-points | Energy (eV) | Pressure (GPa) | Largest force (eV/Å) |
| --- | --- | --- | --- | --- | --- | --- | --- | --- |
| VASP | r2scan+rvv10 (spin) | 600 | Mn1Sn1N6O18 | 11.353 | 4 | −212.97200 | −0.008 | 0.0199 |
| VASP | r2scan+rvv10 (spin) | 500 | Mn1Sn1N6O18Li1 | 13.230 | 6 | −218.28308 |  | 2.2142 |
| VASP | r2scan+rvv10 (spin) | 600 | Mn1Sn1N6O18Li1 | 11.137 | 6 | −220.09160 | −0.024 | 0.0331 |
| VASP | r2scan+rvv10 (spin) | 600 | Mn1Sn1N6O18Li1 | 11.168 | 8 | −220.09262 | −0.006 | 0.0148 |
| VASP | r2scan+rvv10 (spin) | 600 | Mn1Sn1N6O18Li1 | 11.168 | 16 | −220.09092 | −0.185 | 0.0162 |
| VASP | r2scan+rvv10 (spin) | 500 | Mn1Sn1N6O18Li3 | 15.575 | 4 | −229.24303 |  | 4.6441 |
| VASP | r2scan+rvv10 (spin) | 600 | Mn1Sn1N6O18Li3 | 12.783 | 8 | −233.18478 | −0.411 | 0.2000 |
| VASP | r2scan+rvv10 (spin) | 600 | Mn1Sn1N6O18Li3 | 12.929 | 11 | −233.28053 | −0.007 | 0.0219 |
| VASP | r2scan+rvv10 (spin) | 500 | Mn1Sn1N6O18Li1 | 11.168 | 8 | −219.95950 |  | 0.0656 |
| VASP | r2scan+rvv10 (spin) | 600 | Mn1Sn1N6O18Li1 | 11.166 | 16 | −220.09125 | 0.038 | 0.0157 |
| VASP | r2scan+rvv10 (spin) | 600 | Mn1Sn1N6O18Li1 | 11.166 | 16 | −220.09145 | −0.121 | 0.0155 |
| VASP | r2scan+rvv10 (spin) | 500 | O8 | 12.975 | 12 | −45.84282 |  | 0.6843 |
| VASP | r2scan+rvv10 (spin) | 600 | O8 | 16.454 | 12 | −46.56325 | 0.070 | 0.0352 |
| VASP | r2scan+rvv10 (spin) | 600 | O8 | 16.393 | 9 | −46.56359 | 0.007 | 0.0042 |
| VASP | r2scan+rvv10 | 500 | O8 | 16.393 | 9 | −40.87265 |  | 0.2181 |
| VASP | r2scan+rvv10 (spin) | 500 | O8 | 16.393 | 9 | −46.54343 |  | 0.1065 |
| VASP | r2scan+rvv10 (spin) | 500 | O8 | 16.393 | 9 | −46.54144 |  | 0.0978 |
| VASP | r2scan+rvv10 (spin) | 500 | O16 | 16.393 | 9 | −93.06973 |  | 0.0946 |
| VASP | r2scan+rvv10 (spin) | 500 | O16 | 16.393 | 10 | −93.08538 |  | 0.0902 |
| VASP | r2scan+rvv10 (spin) | 600 | O8 | 16.393 | 26 | −46.56325 | −0.108 | 0.0045 |
| VASP | r2scan+rvv10 (spin) | 500 | O8 | 12.975 | 24 | −45.84319 |  | 0.6848 |
| VASP | r2scan+rvv10 (spin) | 500 | O8 | 12.975 | 24 | −46.15198 |  | 0.6853 |
| VASP | r2scan+rvv10 (spin) | 500 | O16 | 12.975 | 22 | −92.15458 |  | 0.7489 |
| VASP | r2scan+rvv10 (spin) | 500 | N6O12 | 13.943 | 4 | −126.93005 |  | 0.2889 |
| VASP | r2scan+rvv10 | 600 | N6O12 | 12.153 | 4 | −127.19616 | 0.095 | 0.0228 |
| VASP | r2scan+rvv10 | 600 | N6O12 | 12.153 | 11 | −127.19592 | −0.113 | 0.0236 |
| VASP | r2scan+rvv10 (spin) | 500 | Li2N2O6 | 9.478 | 13 | −71.46909 |  | 0.1418 |
| VASP | r2scan+rvv10 | 600 | Li2N2O6 | 9.217 | 10 | −71.52427 | 0.032 | 0.0061 |
| VASP | r2scan+rvv10 | 600 | Li2N2O6 | 9.217 | 32 | −71.52424 | −0.195 | 0.0064 |
| VASP | r2scan+rvv10 (spin) | 500 | Sn4Mn4O16 | 10.534 | 8 | −302.06199 |  | 0.0970 |
| VASP | r2scan+rvv10 (spin) | 600 | Sn4Mn4O16 | 10.446 | 8 | −302.14793 | 0.064 | 0.0059 |
| VASP | r2scan+rvv10 | 500 | Sn4Mn4O16 | 10.446 | 8 | −293.01881 |  | 0.5461 |
| VASP | r2scan+rvv10 (spin) | 500 | Sn4Mn4O16 | 10.446 | 8 | −302.07310 |  | 0.0176 |
| VASP | r2scan+rvv10 (spin) | 500 | Sn4Mn4O16 | 10.446 | 8 | −302.02545 |  | 0.0531 |
| VASP | r2scan+rvv10 (spin) | 500 | Sn4Mn4O16 | 10.446 | 8 | −302.06970 |  | 0.0252 |
| VASP | r2scan+rvv10 (spin) | 600 | Sn4Mn4O16 | 10.446 | 24 | −302.15066 | 0.057 | 0.0071 |
| VASP | r2scan+rvv10 (spin) | 500 | Mn2O4 | 9.216 | 24 | −67.52365 |  | 0.0808 |
| VASP | r2scan+rvv10 (spin) | 600 | Mn2O4 | 9.145 | 24 | −67.55967 | 0.190 | 0.0027 |
| VASP | r2scan+rvv10 (spin) | 600 | Mn2O4 | 9.145 | 84 | −67.56318 | 0.190 | 0.0009 |
| VASP | r2scan+rvv10 | 500 | Mn2O4 | 9.145 | 36 | −64.30268 |  | 0.3755 |
| VASP | r2scan+rvv10 (spin) | 500 | Mn2O4 | 9.145 | 36 | −67.52875 |  | 0.0042 |
| VASP | r2scan+rvv10 (spin) | 500 | Mn2O4 | 9.145 | 36 | −67.63208 |  | 0.0850 |
| VASP | r2scan+rvv10 (spin) | 500 | Mn4O8 | 9.145 | 20 | −135.22789 |  | 0.2880 |
| VASP | r2scan+rvv10 (spin) | 500 | Mn2O4 | 9.145 | 40 | −67.52808 |  | 0.0040 |
| VASP | r2scan+rvv10 (spin) | 500 | Mn4O8 | 9.145 | 30 | −135.19733 |  | 0.1274 |
| VASP | r2scan+rvv10 (spin) | 500 | Mn2O4 | 9.145 | 39 | −67.52843 |  | 0.0041 |
| VASP | r2scan+rvv10 (spin) | 500 | Mn4O8 | 9.145 | 26 | −135.25944 |  | 0.0904 |
| VASP | r2scan+rvv10 (spin) | 500 | Mn4O8 | 9.145 | 36 | −135.24292 |  | 0.0984 |
| VASP | r2scan+rvv10 (spin) | 500 | Mn2O4 | 9.145 | 46 | −67.52791 |  | 0.0040 |
| VASP | r2scan+rvv10 (spin) | 600 | Mn4O8 | 9.107 | 8 | −135.30203 | 0.198 | 0.0148 |
| VASP | r2scan+rvv10 (spin) | 600 | Mn2O4 | 9.145 | 84 | −67.66625 | −1.633 | 0.0807 |
| VASP | r2scan+rvv10 (spin) | 500 | Sn12O24 | 12.013 | 6 | −499.65001 |  | 0.0407 |
| VASP | r2scan+rvv10 | 600 | Sn12O24 | 11.934 | 6 | −499.66321 | 0.078 | 0.0116 |
| VASP | r2scan+rvv10 | 600 | Sn12O24 | 11.934 | 18 | −499.67825 | 0.028 | 0.0099 |
| VASP | r2scan+rvv10 (spin) | 500 | Sn4N16O48 | 13.207 | 5 | −551.78454 |  | 0.3441 |
| VASP | r2scan+rvv10 | 600 | Sn4N16O48 | 12.518 | 3 | −552.18328 | −0.004 | 0.0174 |
| VASP | r2scan+rvv10 | 600 | Sn4N16O48 | 12.518 | 15 | −552.18338 | −0.157 | 0.0182 |
| VASP | r2scan+rvv10 (spin) | 600 | Mn1Sn1N6O18Li1 | 11.166 | 16 | −220.09141 | −0.135 | 0.0224 |
